# A search under pressure: ErCrInO5

DFT here is VASP in r²SCAN+rVV10.

S1 at 5 GPa, as DFT relaxed it:
Pmc21; a 5.868, b 7.440, c 8.413, α 90.0, β 90.0, γ 90.0
Er 2a 0.000 0.858 0.167
Er 2a 0.000 0.584 0.843
Cr 4c 0.245 0.222 0.012
In 2b 0.500 0.626 0.157
In 2b 0.500 0.844 0.841
O 2a 0.000 0.383 0.076
O 2b 0.500 0.111 0.920
O 4c 0.771 0.356 0.813
O 2a 0.000 0.076 0.933
O 4c 0.764 0.913 0.686
O 2b 0.500 0.353 0.123
O 4c 0.254 0.727 0.993
Er has 6 or 8 O at 2.18–2.56 Å; Cr has 6 O at 1.77–2.02 Å; In has 5 or 6 O at 2.05–2.34 Å.

VASP's OSZICAR for S1 at 5 GPa, and the stress from its OUTCAR, to which the script adds a correction for the finite basis (the Pulay stress):
       N       E                     dE             d eps       ncg     rms          rms(c)
DAV:   1     0.870724124517E+04    0.87072E+04   -0.74544E+04 13331   0.587E+03
DAV:   2     0.361366641578E+04   -0.50936E+04   -0.45092E+04 10675   0.201E+03
DAV:   3     0.926381975644E+03   -0.26873E+04   -0.25256E+04 13320   0.105E+03
DAV:   4    -0.815681139280E+02   -0.10080E+04   -0.92488E+03 15608   0.743E+02
DAV:   5    -0.436582298232E+03   -0.35501E+03   -0.32994E+03 15120   0.566E+02
DAV:   6    -0.567381064497E+03   -0.13080E+03   -0.12396E+03 15996   0.369E+02    0.121E+02
DAV:   7    -0.476249287251E+03    0.91132E+02   -0.49978E+02 14992   0.272E+02    0.661E+01
DAV:   8    -0.482468474545E+03   -0.62192E+01   -0.18414E+02 16224   0.143E+02    0.421E+01
DAV:   9    -0.486126570667E+03   -0.36581E+01   -0.60943E+01 16112   0.869E+01    0.311E+01
DAV:  10    -0.488640853206E+03   -0.25143E+01   -0.37574E+01 16036   0.603E+01    0.147E+01
DAV:  11    -0.489763264976E+03   -0.11224E+01   -0.14602E+01 16216   0.496E+01    0.118E+01
DAV:  12    -0.490164380065E+03   -0.40112E+00   -0.52227E+00 16222   0.176E+01    0.940E+00
DAV:  13    -0.490141927495E+03    0.22453E-01   -0.24361E+00 16224   0.147E+01    0.683E+00
DAV:  14    -0.490183258161E+03   -0.41331E-01   -0.18414E+00 16224   0.120E+01    0.272E+00
DAV:  15    -0.490243334776E+03   -0.60077E-01   -0.61617E-01 16008   0.773E+00    0.129E+00
DAV:  16    -0.490261791290E+03   -0.18457E-01   -0.22125E-01 16213   0.317E+00    0.758E-01
DAV:  17    -0.490267631131E+03   -0.58398E-02   -0.98924E-02 16224   0.267E+00    0.492E-01
DAV:  18    -0.490271545756E+03   -0.39146E-02   -0.50317E-02 16219   0.154E+00    0.335E-01
DAV:  19    -0.490273617908E+03   -0.20722E-02   -0.22045E-02 16056   0.130E+00    0.198E-01
DAV:  20    -0.490274670018E+03   -0.10521E-02   -0.10305E-02 15526   0.569E-01    0.146E-01
DAV:  21    -0.490275106221E+03   -0.43620E-03   -0.49963E-03 12672   0.528E-01    0.689E-02
DAV:  22    -0.490275349874E+03   -0.24365E-03   -0.24878E-03 13912   0.299E-01    0.575E-02
DAV:  23    -0.490275449511E+03   -0.99637E-04   -0.11587E-03  9568   0.227E-01    0.382E-02
DAV:  24    -0.490275498275E+03   -0.48764E-04   -0.60523E-04  9912   0.152E-01    0.159E-02
DAV:  25    -0.490275529078E+03   -0.30803E-04   -0.29579E-04  8768   0.126E-01    0.114E-02
DAV:  26    -0.490275543219E+03   -0.14141E-04   -0.14822E-04  8375   0.944E-02    0.111E-02
DAV:  27    -0.490275549374E+03   -0.61545E-05   -0.74442E-05  8168   0.795E-02
   1 F= -.49027555E+03 E0= -.49027555E+03  d E =-.553990E-23  mag=     7.9999
  in kB      43.48426    44.60340    44.75952     0.00000     0.00000     0.00000
  external pressure =       44.28 kB  Pullay stress =        0.00 kB

S3 at 5 GPa, as DFT relaxed it:
P-1; a 5.884, b 7.288, c 8.475, α 90.4, β 90.4, γ 90.8
Er 2i 0.012 0.138 0.659
Er 2i 0.995 0.378 0.171
Cr 2i 0.751 0.494 0.504
Cr 2i 0.759 0.992 0.997
In 2i 0.499 0.388 0.846
In 2i 0.491 0.901 0.666
O 2i 0.994 0.660 0.563
O 2i 0.020 0.847 0.072
O 2i 0.253 0.505 0.997
O 2i 0.745 0.999 0.512
O 2i 0.226 0.620 0.306
O 2i 0.775 0.618 0.305
O 2i 0.262 0.168 0.164
O 2i 0.801 0.115 0.201
O 2i 0.503 0.111 0.888
O 2i 0.507 0.368 0.416
Er has 7 or 8 O at 2.18–2.62 Å; Cr has 6 O at 1.79–1.98 Å; In has 5 or 6 O at 2.05–2.42 Å.

VASP's OSZICAR for S3 at 5 GPa, and the stress from its OUTCAR, to which the script adds a correction for the finite basis (the Pulay stress):
       N       E                     dE             d eps       ncg     rms          rms(c)
DAV:   1     0.867125246565E+04    0.86713E+04   -0.75240E+04 21159   0.586E+03
DAV:   2     0.356939849966E+04   -0.51019E+04   -0.45263E+04 17048   0.198E+03
DAV:   3     0.909758838539E+03   -0.26596E+04   -0.24985E+04 21084   0.105E+03
DAV:   4    -0.859293715473E+02   -0.99569E+03   -0.91087E+03 24753   0.742E+02
DAV:   5    -0.432893530838E+03   -0.34696E+03   -0.32162E+03 23828   0.564E+02
DAV:   6    -0.566326630263E+03   -0.13343E+03   -0.12616E+03 25386   0.366E+02    0.119E+02
DAV:   7    -0.475908517116E+03    0.90418E+02   -0.50210E+02 23720   0.274E+02    0.652E+01
DAV:   8    -0.482259472388E+03   -0.63510E+01   -0.18408E+02 25688   0.142E+02    0.414E+01
DAV:   9    -0.486023925127E+03   -0.37645E+01   -0.61668E+01 25512   0.878E+01    0.303E+01
DAV:  10    -0.488496631279E+03   -0.24727E+01   -0.36625E+01 25274   0.597E+01    0.145E+01
DAV:  11    -0.489651968799E+03   -0.11553E+01   -0.14397E+01 25656   0.484E+01    0.115E+01
DAV:  12    -0.490081957778E+03   -0.42999E+00   -0.52143E+00 25688   0.173E+01    0.933E+00
DAV:  13    -0.490080867806E+03    0.10900E-02   -0.23882E+00 25680   0.143E+01    0.714E+00
DAV:  14    -0.490086230042E+03   -0.53622E-02   -0.18225E+00 25688   0.130E+01    0.291E+00
DAV:  15    -0.490153275938E+03   -0.67046E-01   -0.65467E-01 25392   0.770E+00    0.142E+00
DAV:  16    -0.490173450288E+03   -0.20174E-01   -0.23804E-01 25687   0.356E+00    0.755E-01
DAV:  17    -0.490179508197E+03   -0.60579E-02   -0.10810E-01 25688   0.301E+00    0.522E-01
DAV:  18    -0.490184185048E+03   -0.46769E-02   -0.54856E-02 25678   0.166E+00    0.333E-01
DAV:  19    -0.490186188523E+03   -0.20035E-02   -0.24504E-02 25352   0.152E+00    0.205E-01
DAV:  20    -0.490187284779E+03   -0.10963E-02   -0.11251E-02 24566   0.634E-01    0.153E-01
DAV:  21    -0.490187792539E+03   -0.50776E-03   -0.54420E-03 20528   0.517E-01    0.780E-02
DAV:  22    -0.490188067558E+03   -0.27502E-03   -0.27740E-03 22371   0.285E-01    0.804E-02
DAV:  23    -0.490188179640E+03   -0.11208E-03   -0.13384E-03 15072   0.248E-01    0.588E-02
DAV:  24    -0.490188238391E+03   -0.58751E-04   -0.70147E-04 16228   0.141E-01    0.352E-02
DAV:  25    -0.490188269851E+03   -0.31460E-04   -0.35353E-04 14296   0.120E-01    0.189E-02
DAV:  26    -0.490188285350E+03   -0.15499E-04   -0.17755E-04 13480   0.831E-02    0.141E-02
DAV:  27    -0.490188293766E+03   -0.84159E-05   -0.89160E-05 12967   0.734E-02
   1 F= -.49018829E+03 E0= -.49018829E+03  d E =-.120838E-28  mag=     8.0000
  in kB      43.08736    44.03897    44.18585    -0.00834    -0.12823     0.05893
  external pressure =       43.77 kB  Pullay stress =        0.00 kB

S10 at 5 GPa, as DFT relaxed it:
P-1; a 5.887, b 7.275, c 8.482, α 89.7, β 89.7, γ 90.0
Er 2i 0.003 0.637 0.839
Er 2i 0.005 0.122 0.671
Cr 2i 0.752 0.006 0.001
Cr 2i 0.241 0.507 0.497
In 2i 0.509 0.599 0.165
In 2i 0.491 0.111 0.345
O 2i 0.746 0.000 0.494
O 2i 0.255 0.503 0.011
O 2i 0.745 0.339 0.668
O 2i 0.234 0.876 0.809
O 2i 0.216 0.115 0.197
O 2i 0.797 0.617 0.300
O 2i 0.021 0.346 0.429
O 2i 0.990 0.840 0.063
O 2i 0.500 0.613 0.610
O 2i 0.506 0.132 0.915
Er has 7 or 8 O at 2.19–2.61 Å; Cr has 6 O at 1.79–1.98 Å; In has 5 or 6 O at 2.05–2.45 Å.

VASP's OSZICAR for S10 at 5 GPa, and the stress from its OUTCAR, to which the script adds a correction for the finite basis (the Pulay stress):
       N       E                     dE             d eps       ncg     rms          rms(c)
DAV:   1     0.867220408270E+04    0.86722E+04   -0.74870E+04 21187   0.587E+03
DAV:   2     0.359041236981E+04   -0.50818E+04   -0.44957E+04 17083   0.200E+03
DAV:   3     0.917426908766E+03   -0.26730E+04   -0.25111E+04 20988   0.105E+03
DAV:   4    -0.822267825092E+02   -0.99965E+03   -0.91507E+03 24722   0.742E+02
DAV:   5    -0.434633716529E+03   -0.35241E+03   -0.32709E+03 23916   0.566E+02
DAV:   6    -0.566837735338E+03   -0.13220E+03   -0.12511E+03 25394   0.369E+02    0.119E+02
DAV:   7    -0.475852318948E+03    0.90985E+02   -0.50117E+02 23624   0.274E+02    0.651E+01
DAV:   8    -0.482282010972E+03   -0.64297E+01   -0.18330E+02 25688   0.142E+02    0.413E+01
DAV:   9    -0.485952607242E+03   -0.36706E+01   -0.61451E+01 25480   0.886E+01    0.302E+01
DAV:  10    -0.488477116643E+03   -0.25245E+01   -0.37056E+01 25230   0.601E+01    0.144E+01
DAV:  11    -0.489610349113E+03   -0.11332E+01   -0.14490E+01 25614   0.494E+01    0.117E+01
DAV:  12    -0.490042782463E+03   -0.43243E+00   -0.51625E+00 25686   0.173E+01    0.969E+00
DAV:  13    -0.490021073293E+03    0.21709E-01   -0.23521E+00 25680   0.146E+01    0.736E+00
DAV:  14    -0.490008107485E+03    0.12966E-01   -0.19330E+00 25688   0.139E+01    0.284E+00
DAV:  15    -0.490075503792E+03   -0.67396E-01   -0.67030E-01 25383   0.809E+00    0.146E+00
DAV:  16    -0.490096177304E+03   -0.20674E-01   -0.23523E-01 25687   0.335E+00    0.829E-01
DAV:  17    -0.490101539179E+03   -0.53619E-02   -0.10379E-01 25687   0.300E+00    0.605E-01
DAV:  18    -0.490105556073E+03   -0.40169E-02   -0.52561E-02 25686   0.166E+00    0.408E-01
DAV:  19    -0.490107621220E+03   -0.20651E-02   -0.22538E-02 25398   0.140E+00    0.250E-01
DAV:  20    -0.490108621542E+03   -0.10003E-02   -0.10305E-02 24527   0.616E-01    0.169E-01
DAV:  21    -0.490109069207E+03   -0.44767E-03   -0.49434E-03 20312   0.497E-01    0.934E-02
DAV:  22    -0.490109325158E+03   -0.25595E-03   -0.25530E-03 23030   0.285E-01    0.877E-02
DAV:  23    -0.490109412452E+03   -0.87295E-04   -0.12075E-03 15944   0.280E-01    0.576E-02
DAV:  24    -0.490109460543E+03   -0.48091E-04   -0.64156E-04 15823   0.157E-01    0.263E-02
DAV:  25    -0.490109491230E+03   -0.30687E-04   -0.30590E-04 13944   0.132E-01    0.185E-02
DAV:  26    -0.490109505004E+03   -0.13774E-04   -0.15419E-04 13062   0.100E-01    0.137E-02
DAV:  27    -0.490109511122E+03   -0.61181E-05   -0.77532E-05 12856   0.858E-02
   1 F= -.49010951E+03 E0= -.49010951E+03  d E =-.602169E-35  mag=     7.9999
  in kB      43.29959    44.35425    44.35802    -0.13959     0.09538    -0.27993
  external pressure =       44.00 kB  Pullay stress =        0.00 kB

ErCrO3 at 5 GPa, as DFT relaxed it:
Pnma; a 5.477, b 7.419, c 5.134, α 90.0, β 90.0, γ 90.0
Er 4c 0.428 0.750 0.521
Cr 4b 0.500 0.500 0.000
O 8d 0.805 0.443 0.189
O 4c 0.961 0.250 0.614
Er has 8 O at 2.17–2.61 Å; Cr has 6 O at 1.96–1.98 Å.

VASP's OSZICAR for ErCrO3 at 5 GPa, and the stress from its OUTCAR, to which the script adds a correction for the finite basis (the Pulay stress):
       N       E                     dE             d eps       ncg     rms          rms(c)
DAV:   1     0.487567883898E+04    0.48757E+04   -0.62456E+04  9016   0.234E+03
DAV:   2     0.948534654802E+03   -0.39271E+04   -0.37538E+04 10032   0.122E+03
DAV:   3    -0.522618838519E+02   -0.10008E+04   -0.94106E+03 14324   0.798E+02
DAV:   4    -0.331140602107E+03   -0.27888E+03   -0.24984E+03 14923   0.419E+02
DAV:   5    -0.408113344154E+03   -0.76973E+02   -0.73514E+02 15285   0.261E+02
DAV:   6    -0.421605581272E+03   -0.13492E+02   -0.13089E+02 15304   0.110E+02    0.861E+01
DAV:   7    -0.335525074753E+03    0.86081E+02   -0.10678E+02 14656   0.122E+02    0.570E+01
DAV:   8    -0.334260376203E+03    0.12647E+01   -0.61213E+01 15152   0.664E+01    0.442E+01
DAV:   9    -0.335674349874E+03   -0.14140E+01   -0.10880E+01 15096   0.340E+01    0.326E+01
DAV:  10    -0.335918844258E+03   -0.24449E+00   -0.42147E+00 13088   0.384E+01    0.584E+00
DAV:  11    -0.336014005205E+03   -0.95161E-01   -0.11810E+00 14488   0.134E+01    0.382E+00
DAV:  12    -0.335988789820E+03    0.25215E-01   -0.26634E-01 14584   0.484E+00    0.227E+00
DAV:  13    -0.335964893947E+03    0.23896E-01   -0.30698E-01 14408   0.406E+00    0.106E+00
DAV:  14    -0.335965493074E+03   -0.59913E-03   -0.39053E-02 13592   0.301E+00    0.646E-01
DAV:  15    -0.335966879059E+03   -0.13860E-02   -0.12512E-02 15408   0.945E-01    0.444E-01
DAV:  16    -0.335966492297E+03    0.38676E-03   -0.38516E-03 14816   0.566E-01    0.249E-01
DAV:  17    -0.335966703390E+03   -0.21109E-03   -0.14914E-03 15112   0.405E-01    0.882E-02
DAV:  18    -0.335966763711E+03   -0.60321E-04   -0.26828E-04 13560   0.173E-01    0.512E-02
DAV:  19    -0.335966781527E+03   -0.17816E-04   -0.70655E-05  8512   0.789E-02    0.319E-02
DAV:  20    -0.335966790808E+03   -0.92811E-05   -0.24693E-05  7720   0.568E-02    0.687E-03
DAV:  21    -0.335966791227E+03   -0.41979E-06   -0.10431E-05  7232   0.434E-02
   1 F= -.33596679E+03 E0= -.33596679E+03  d E =-.408795E-15  mag=    12.0000
  in kB      42.26034    42.18453    41.78510     0.00000     0.00000     0.00000
  external pressure =       42.08 kB  Pullay stress =        0.00 kB

ErCrO4 at 5 GPa, as DFT relaxed it:
I41/a (origin choice 1); a 4.913, b 4.913, c 10.939, α 90.0, β 90.0, γ 90.0
Er 4a 0.000 0.500 0.250
Cr 4b 0.500 0.000 0.250
O 16f 0.648 0.742 0.329
Er has 8 O at 2.27–2.33 Å; Cr has 4 O at 1.70 Å.

VASP's OSZICAR for ErCrO4 at 5 GPa, and the stress from its OUTCAR, to which the script adds a correction for the finite basis (the Pulay stress):
       N       E                     dE             d eps       ncg     rms          rms(c)
DAV:   1     0.229541660718E+04    0.22954E+04   -0.40981E+04 13280   0.217E+03
DAV:   2     0.322561655591E+03   -0.19729E+04   -0.18937E+04 14400   0.113E+03
DAV:   3    -0.134509504824E+03   -0.45707E+03   -0.41812E+03 20032   0.585E+02
DAV:   4    -0.231946970006E+03   -0.97437E+02   -0.90497E+02 20856   0.246E+02
DAV:   5    -0.245055555480E+03   -0.13109E+02   -0.12867E+02 20400   0.927E+01
DAV:   6    -0.246715926464E+03   -0.16604E+01   -0.16235E+01 20600   0.271E+01    0.690E+01
DAV:   7    -0.182070700492E+03    0.64645E+02   -0.44000E+01 19528   0.135E+02    0.429E+01
DAV:   8    -0.182974917034E+03   -0.90422E+00   -0.30224E+01 20984   0.934E+01    0.335E+01
DAV:   9    -0.181303949360E+03    0.16710E+01   -0.45204E+00 20016   0.579E+01    0.311E+01
DAV:  10    -0.183325843368E+03   -0.20219E+01   -0.22968E+00 20912   0.394E+01    0.172E+01
DAV:  11    -0.181120359097E+03    0.22055E+01   -0.20347E+00 17872   0.627E+01    0.270E+00
DAV:  12    -0.181209141528E+03   -0.88782E-01   -0.10169E+00 20928   0.129E+01    0.161E+00
DAV:  13    -0.181203061994E+03    0.60795E-02   -0.56300E-02 20264   0.441E+00    0.897E-01
DAV:  14    -0.181199575451E+03    0.34865E-02   -0.10806E-02 20584   0.263E+00    0.282E-01
DAV:  15    -0.181200143280E+03   -0.56783E-03   -0.21601E-03 20272   0.634E-01    0.146E-01
DAV:  16    -0.181200201440E+03   -0.58160E-04   -0.49209E-04 20712   0.640E-01    0.400E-02
DAV:  17    -0.181200224326E+03   -0.22886E-04   -0.11719E-04 19144   0.176E-01    0.272E-02
DAV:  18    -0.181200217770E+03    0.65563E-05   -0.14598E-05 12872   0.109E-01    0.105E-02
DAV:  19    -0.181200220972E+03   -0.32022E-05   -0.40481E-06 10360   0.543E-02
   1 F= -.18120022E+03 E0= -.18120014E+03  d E =-.162073E-03  mag=     1.9997
  in kB      41.73650    41.73650    41.48351     0.00043    -0.00000     0.00000
  external pressure =       41.65 kB  Pullay stress =        0.00 kB

In2O3 at 5 GPa, as DFT relaxed it:
Ia-3; a 10.043, b 10.043, c 10.043, α 90.0, β 90.0, γ 90.0
In 24d 0.250 0.284 0.000
In 8a 0.000 0.000 0.000
O 48e 0.359 0.631 0.905
In has 6 O at 2.11–2.21 Å.

VASP's OSZICAR for In2O3 at 5 GPa, and the stress from its OUTCAR, to which the script adds a correction for the finite basis (the Pulay stress):
       N       E                     dE             d eps       ncg     rms          rms(c)
DAV:   1    -0.570218024762E+03   -0.57022E+03   -0.82088E+00  3144   0.277E+01    0.459E+00
DAV:   2    -0.570198343206E+03    0.19682E-01   -0.80387E-01  3512   0.111E+01    0.400E+00
DAV:   3    -0.570214452319E+03   -0.16109E-01   -0.19555E-01  3192   0.610E+00    0.280E+00
DAV:   4    -0.570221239794E+03   -0.67875E-02   -0.43016E-02  3584   0.354E+00    0.365E-01
DAV:   5    -0.570220935878E+03    0.30392E-03   -0.67190E-03  3336   0.170E+00    0.157E-01
DAV:   6    -0.570221109987E+03   -0.17411E-03   -0.15433E-03  3568   0.525E-01    0.233E-01
DAV:   7    -0.570221012490E+03    0.97497E-04   -0.57673E-05  1800   0.405E-01    0.348E-01
DAV:   8    -0.570221138300E+03   -0.12581E-03   -0.17595E-04  2224   0.440E-01    0.828E-02
DAV:   9    -0.570221136114E+03    0.21860E-05   -0.19358E-05  1472   0.119E-01
   1 F= -.57022114E+03 E0= -.57022114E+03  d E =-.174925E-14
  in kB      47.08808    47.08808    47.08808     0.00000    -0.00000    -0.00000
  external pressure =       47.09 kB  Pullay stress =        0.00 kB
